# A search for the voltage window for S1: ZrBClO3

Its self-consistent runs, the preliminary ones and those for corrections included. Energies and band edges depend on the cutoff and k-points, and different programs and functionals share no zero
| Program | Functional | Cutoff (eV) | Cell | Å³/atom | k-points | Energy (eV) | Pressure (GPa) | Largest force (eV/Å) |
| --- | --- | --- | --- | --- | --- | --- | --- | --- |
| VASP | r2scan+rvv10 (spin) | 500 | Zr2Cl8 | 30.269 | 8 | −115.90054 |  | 0.0500 |
| VASP | r2scan+rvv10 | 600 | Zr2Cl8 | 27.317 | 7 | −116.04736 | −0.032 | 0.0088 |
| VASP | r2scan+rvv10 | 600 | Zr2Cl8 | 27.317 | 26 | −116.05313 | 0.021 | 0.0056 |
| VASP | r2scan+rvv10 (spin) | 500 | Zr4O8 | 11.830 | 14 | −189.12728 |  | 0.0606 |
| VASP | r2scan+rvv10 | 600 | Zr4O8 | 11.688 | 10 | −189.20289 | 0.127 | 0.0070 |
| VASP | r2scan+rvv10 | 600 | Zr4O8 | 11.688 | 50 | −189.20403 | 0.124 | 0.0074 |
| VASP | r2scan+rvv10 (spin) | 500 | Zr1B2 | 10.289 | 21 | −42.17454 |  | 0.0000 |
| VASP | r2scan+rvv10 | 600 | Zr1B2 | 10.254 | 32 | −42.24086 | 0.047 | 0.0000 |
| VASP | r2scan+rvv10 (spin) | 500 | Zr1B2 | 10.254 | 70 | −42.22616 |  | 0.0000 |
| VASP | r2scan+rvv10 | 500 | Zr1B2 | 10.254 | 70 | −42.22616 |  | 0.0000 |
| VASP | r2scan+rvv10 | 600 | Zr1B2 | 10.254 | 264 | −42.24924 | −0.011 | 0.0000 |
| VASP | r2scan+rvv10 (spin) | 500 | Li4Zr2Cl12 | 24.362 | 4 | −172.40592 |  | 0.0277 |
| VASP | r2scan+rvv10 | 600 | Li4Zr2Cl12 | 22.269 | 4 | −172.62968 | 0.035 | 0.0013 |
| VASP | r2scan+rvv10 | 600 | Li4Zr2Cl12 | 22.323 | 4 | −172.62989 | −0.006 | 0.0012 |
| VASP | r2scan+rvv10 | 600 | Li4Zr2Cl12 | 22.323 | 12 | −172.62996 | 0.074 | 0.0008 |
